# A search for the voltage window for F1-1: Li18ScAlCrGa2FeP12

Its self-consistent runs, the preliminary ones and those for corrections included. Energies and band edges depend on the cutoff and k-points, and different programs and functionals share no zero
| Program | Functional | Cutoff (eV) | Cell | Å³/atom | k-points | Energy (eV) | Pressure (GPa) | Largest force (eV/Å) |
| --- | --- | --- | --- | --- | --- | --- | --- | --- |
| VASP | r2scan+rvv10 (spin) | 500 | Cr4P4 | 12.566 | 16 | −105.29585 |  | 0.1022 |
| VASP | r2scan+rvv10 (spin) | 600 | Cr4P4 | 12.642 | 22 | −105.38688 | −0.025 | 0.0145 |
| VASP | r2scan+rvv10 | 500 | Cr4P4 | 12.642 | 54 | −104.51342 |  | 0.9898 |
| VASP | r2scan+rvv10 (spin) | 500 | Cr4P4 | 12.642 | 54 | −105.31179 |  | 0.0546 |
| VASP | r2scan+rvv10 (spin) | 500 | Cr4P4 | 12.642 | 54 | −105.20005 |  | 0.3878 |
| VASP | r2scan+rvv10 (spin) | 500 | Cr4P4 | 12.642 | 54 | −105.07382 |  | 0.1153 |
| VASP | r2scan+rvv10 (spin) | 500 | Cr4P4 | 12.642 | 54 | −105.39427 |  | 0.2874 |
| VASP | r2scan+rvv10 (spin) | 500 | Cr8P8 | 12.642 | 40 | −211.20477 |  | 0.1930 |
| VASP | r2scan+rvv10 (spin) | 500 | Cr4P4 | 12.642 | 56 | −105.30949 |  | 0.0571 |
| VASP | r2scan+rvv10 (spin) | 500 | Cr8P8 | 12.642 | 63 | −211.02183 |  | 0.5428 |
| VASP | r2scan+rvv10 (spin) | 500 | Cr8P8 | 12.642 | 40 | −210.54479 |  | 0.3437 |
| VASP | r2scan+rvv10 (spin) | 500 | Cr4P4 | 12.642 | 60 | −105.30817 |  | 0.0484 |
| VASP | r2scan+rvv10 (spin) | 500 | Cr4P4 | 14.426 | 52 | −104.91889 |  | 0.6515 |
| VASP | r2scan+rvv10 (spin) | 500 | Cr4P4 | 14.426 | 52 | −105.14059 |  | 0.3967 |
| VASP | r2scan+rvv10 (spin) | 500 | Cr4P4 | 14.426 | 52 | −104.50033 |  | 0.9989 |
| VASP | r2scan+rvv10 (spin) | 600 | Cr4P4 | 13.763 | 22 | −106.06781 | 0.008 | 0.0073 |
| VASP | r2scan+rvv10 (spin) | 600 | Cr4P4 | 13.739 | 20 | −106.07056 | 0.014 | 0.0074 |
| VASP | r2scan+rvv10 (spin) | 600 | Cr8P8 | 13.069 | 14 | −211.55663 | −0.065 | 0.0115 |
| VASP | r2scan+rvv10 (spin) | 600 | Cr4P4 | 13.980 | 20 | −105.76838 | −0.012 | 0.0201 |
| VASP | r2scan+rvv10 (spin) | 600 | Cr4P4 | 13.968 | 20 | −105.76861 | −0.056 | 0.0129 |
| VASP | r2scan+rvv10 (spin) | 600 | Cr4P4 | 13.739 | 81 | −106.06929 | 0.163 | 0.0183 |
| VASP | r2scan+rvv10 (spin) | 600 | Cr4P4 | 13.968 | 81 | −105.75889 | 0.247 | 0.0158 |
| VASP | r2scan+rvv10 (spin) | 500 | Cr4P4 | 12.566 | 60 | −105.29721 |  | 0.1257 |
| VASP | r2scan+rvv10 (spin) | 500 | Cr4P4 | 12.566 | 60 | −105.38540 |  | 0.3082 |
| VASP | r2scan+rvv10 (spin) | 500 | Cr4P4 | 12.566 | 60 | −105.06675 |  | 0.1953 |
| VASP | r2scan+rvv10 (spin) | 500 | Cr4P4 | 13.739 | 52 | −105.45499 |  | 0.5110 |
| VASP | r2scan+rvv10 (spin) | 500 | Cr4P4 | 13.739 | 52 | −105.99468 |  | 0.0181 |
| VASP | r2scan+rvv10 (spin) | 500 | Cr4P4 | 13.739 | 52 | −105.16076 |  | 1.0538 |
| VASP | r2scan+rvv10 (spin) | 500 | Cr4P4 | 13.739 | 52 | −105.44168 |  | 0.5218 |
| VASP | r2scan+rvv10 (spin) | 500 | Cr8P8 | 13.739 | 32 | −211.28038 |  | 0.5718 |
| VASP | r2scan+rvv10 (spin) | 500 | Fe4P4 | 11.047 | 16 | −99.70680 |  | 0.0627 |
| VASP | r2scan+rvv10 (spin) | 600 | Fe4P4 | 11.061 | 24 | −99.98262 | 0.056 | 0.0172 |
| VASP | r2scan+rvv10 | 500 | Fe4P4 | 11.061 | 60 | −99.33775 |  | 0.3709 |
| VASP | r2scan+rvv10 (spin) | 500 | Fe4P4 | 11.061 | 60 | −99.69493 |  | 0.0404 |
| VASP | r2scan+rvv10 (spin) | 500 | Fe4P4 | 11.061 | 60 | −99.81320 |  | 0.0741 |
| VASP | r2scan+rvv10 (spin) | 500 | Fe4P4 | 11.061 | 60 | −99.85314 |  | 0.0580 |
| VASP | r2scan+rvv10 (spin) | 500 | Fe4P4 | 11.061 | 60 | −99.95762 |  | 0.1458 |
| VASP | r2scan+rvv10 (spin) | 500 | Fe8P8 | 11.061 | 48 | −198.68580 |  | 0.3544 |
| VASP | r2scan+rvv10 (spin) | 500 | Fe4P4 | 11.061 | 63 | −99.69807 |  | 0.0717 |
| VASP | r2scan+rvv10 (spin) | 500 | Fe8P8 | 11.061 | 54 | −198.68128 |  | 0.3595 |
| VASP | r2scan+rvv10 (spin) | 500 | Fe4P4 | 11.061 | 69 | −99.69607 |  | 0.0646 |
| VASP | r2scan+rvv10 (spin) | 500 | Fe8P8 | 11.061 | 54 | −198.68130 |  | 0.3630 |
| VASP | r2scan+rvv10 (spin) | 500 | Fe4P4 | 12.622 | 52 | −98.71057 |  | 0.4208 |
| VASP | r2scan+rvv10 (spin) | 500 | Fe4P4 | 12.622 | 52 | −99.35559 |  | 0.5236 |
| VASP | r2scan+rvv10 (spin) | 500 | Fe4P4 | 12.622 | 52 | −99.05486 |  | 0.4396 |
| VASP | r2scan+rvv10 (spin) | 600 | Fe4P4 | 11.211 | 24 | −100.26757 | 0.251 | 0.0128 |
| VASP | r2scan+rvv10 (spin) | 600 | Fe4P4 | 11.225 | 24 | −100.26800 | 0.118 | 0.0191 |
| VASP | r2scan+rvv10 (spin) | 600 | Fe4P4 | 11.211 | 99 | −100.26298 | 0.175 | 0.0073 |
| VASP | r2scan+rvv10 (spin) | 600 | Fe4P4 | 11.225 | 99 | −100.26297 | −0.047 | 0.0242 |
| VASP | r2scan+rvv10 (spin) | 500 | Li6P2 | 14.714 | 10 | −48.40952 |  | 0.0117 |
| VASP | r2scan+rvv10 | 600 | Li6P2 | 14.565 | 8 | −48.41711 | 0.006 | 0.0061 |
| VASP | r2scan+rvv10 | 600 | Li6P2 | 14.565 | 24 | −48.44381 | −0.128 | 0.0093 |
| VASP | r2scan+rvv10 (spin) | 500 | Sc1P1 | 18.893 | 10 | −25.83370 |  | 0.0000 |
| VASP | r2scan+rvv10 | 600 | Sc1P1 | 18.618 | 29 | −25.85864 | 0.175 | 0.0000 |
| VASP | r2scan+rvv10 (spin) | 500 | Sc1P1 | 18.618 | 45 | −25.84605 |  | 0.0000 |
| VASP | r2scan+rvv10 | 500 | Sc1P1 | 18.618 | 45 | −25.84605 |  | 0.0000 |
| VASP | r2scan+rvv10 | 600 | Sc1P1 | 18.618 | 104 | −25.85796 | 0.212 | 0.0000 |
| VASP | r2scan+rvv10 (spin) | 500 | Al2Li6P4 | 16.582 | 11 | −83.34404 |  | 0.0753 |
| VASP | r2scan+rvv10 | 600 | Al2Li6P4 | 16.410 | 6 | −83.25833 | 0.024 | 0.0132 |
| VASP | r2scan+rvv10 | 600 | Al2Li6P4 | 16.410 | 22 | −83.37023 | −0.138 | 0.0824 |
| VASP | r2scan+rvv10 (spin) | 500 | Ga4Li12P8 | 16.342 | 8 | −181.24568 |  | 0.0680 |
| VASP | r2scan+rvv10 | 600 | Ga4Li12P8 | 16.317 | 5 | −180.97805 | 0.001 | 0.0183 |
| VASP | r2scan+rvv10 | 600 | Ga4Li12P8 | 16.317 | 14 | −181.31466 | −0.188 | 0.0776 |
| VASP | r2scan+rvv10 (spin) | 500 | Ga1Fe3 | 12.038 | 10 | −57.06329 |  | 0.0000 |
| VASP | r2scan+rvv10 (spin) | 600 | Ga1Fe3 | 11.951 | 19 | −57.24491 | 0.218 | 0.0000 |
| VASP | r2scan+rvv10 | 500 | Ga1Fe3 | 11.951 | 28 | −53.52297 |  | 0.0000 |
| VASP | r2scan+rvv10 (spin) | 500 | Ga1Fe3 | 11.951 | 28 | −57.06094 |  | 0.0000 |
| VASP | r2scan+rvv10 (spin) | 500 | Ga1Fe3 | 11.951 | 63 | −56.02124 |  | 0.0000 |
| VASP | r2scan+rvv10 (spin) | 500 | Ga2Fe6 | 11.951 | 32 | −111.92749 |  | 0.0000 |
| VASP | r2scan+rvv10 (spin) | 500 | Ga1Fe3 | 11.951 | 30 | −57.05798 |  | 0.0000 |
| VASP | r2scan+rvv10 (spin) | 500 | Ga2Fe6 | 11.951 | 32 | −113.03022 |  | 0.3971 |
| VASP | r2scan+rvv10 (spin) | 500 | Ga2Fe6 | 11.951 | 32 | −111.97192 |  | 0.7439 |
| VASP | r2scan+rvv10 (spin) | 600 | Ga1Fe3 | 11.951 | 110 | −57.25313 | −0.341 | 0.0000 |
| VASP | r2scan+rvv10 (spin) | 500 | Li2Fe2P2 | 13.028 | 15 | −59.36755 |  | 0.2391 |
| VASP | r2scan+rvv10 (spin) | 600 | Li2Fe2P2 | 12.913 | 18 | −59.55909 | 0.017 | 0.0196 |
| VASP | r2scan+rvv10 | 500 | Li2Fe2P2 | 12.913 | 40 | −59.37626 |  | 0.4111 |
| VASP | r2scan+rvv10 (spin) | 500 | Li2Fe2P2 | 12.913 | 40 | −59.40361 |  | 0.0683 |
| VASP | r2scan+rvv10 (spin) | 500 | Li2Fe2P2 | 12.913 | 40 | −59.40874 |  | 0.1538 |
| VASP | r2scan+rvv10 (spin) | 500 | Li4Fe4P4 | 12.913 | 26 | −118.84563 |  | 0.0485 |
| VASP | r2scan+rvv10 (spin) | 500 | Li2Fe2P2 | 12.913 | 42 | −59.41141 |  | 0.0913 |
| VASP | r2scan+rvv10 (spin) | 500 | Li4Fe4P4 | 12.913 | 40 | −119.15556 |  | 0.7697 |
| VASP | r2scan+rvv10 (spin) | 500 | Li4Fe4P4 | 12.913 | 46 | −118.79607 |  | 0.4673 |
| VASP | r2scan+rvv10 (spin) | 500 | Li2Fe2P2 | 14.736 | 40 | −58.96266 |  | 0.9641 |
| VASP | r2scan+rvv10 (spin) | 500 | Li2Fe2P2 | 14.736 | 40 | −59.34214 |  | 0.0407 |
| VASP | r2scan+rvv10 (spin) | 500 | Li4Fe4P4 | 14.736 | 26 | −117.92084 |  | 0.8020 |
| VASP | r2scan+rvv10 (spin) | 500 | Li2Fe2P2 | 14.736 | 42 | −58.96350 |  | 0.9446 |
| VASP | r2scan+rvv10 (spin) | 600 | Li4Fe4P4 | 13.810 | 16 | −119.71892 | 0.015 | 0.0011 |
| VASP | r2scan+rvv10 (spin) | 600 | Li2Fe2P2 | 13.116 | 18 | −59.57470 | 0.171 | 0.0305 |
| VASP | r2scan+rvv10 (spin) | 600 | Li2Fe2P2 | 13.103 | 18 | −59.58511 | −0.005 | 0.0038 |
| VASP | r2scan+rvv10 (spin) | 600 | Li4Fe4P4 | 13.810 | 63 | −119.74086 | −0.132 | 0.0037 |
| VASP | r2scan+rvv10 (spin) | 600 | Li2Fe2P2 | 13.103 | 72 | −59.57972 | 0.306 | 0.0954 |
| VASP | r2scan+rvv10 (spin) | 500 | Li2Fe2P2 | 13.817 | 40 | −59.17201 |  | 0.7491 |
| VASP | r2scan+rvv10 (spin) | 500 | Li2Fe2P2 | 13.817 | 40 | −59.43345 |  | 0.2586 |
| VASP | r2scan+rvv10 (spin) | 500 | Li4Fe4P4 | 13.817 | 26 | −118.32001 |  | 0.5895 |
| VASP | r2scan+rvv10 (spin) | 500 | Li2Fe2P2 | 13.817 | 42 | −59.16377 |  | 0.7057 |
| VASP | r2scan+rvv10 (spin) | 500 | Li4Fe4P4 | 13.817 | 40 | −119.41268 |  | 0.0312 |
| VASP | r2scan+rvv10 (spin) | 500 | Li4Fe4P4 | 13.817 | 32 | −119.43104 |  | 0.0149 |
| VASP | r2scan+rvv10 (spin) | 600 | Li4Fe4P4 | 13.776 | 18 | −119.75330 | −0.034 | 0.0047 |
| VASP | r2scan+rvv10 (spin) | 600 | Li4Fe4P4 | 13.776 | 59 | −119.75104 | −0.098 | 0.0154 |
| VASP | r2scan+rvv10 (spin) | 500 | Fe2P4 | 12.525 | 18 | −68.57960 |  | 0.0621 |
| VASP | r2scan+rvv10 | 600 | Fe2P4 | 12.481 | 18 | −68.73065 | 0.037 | 0.0072 |
| VASP | r2scan+rvv10 | 600 | Fe2P4 | 12.481 | 61 | −68.73415 | 0.017 | 0.0106 |
| VASP | r2scan+rvv10 | 600 | Fe2P4 | 12.481 | 60 | −68.73400 | 0.036 | 0.0103 |
